# Powder patterns and thermal motion: KRbNb3TlO9, polymorph S1401

DFT here is VASP in r²SCAN+rVV10.

The nominal charges in KRbNb3TlO9 are K +1, Rb +1, Nb +5, Tl +1 and O -2.

Conventional cell of polymorph S1401 at 300 K, from DFT's static cell and the learned potential's expansion by zero-point and thermal motion together
| Space group | a (Å) | b | c | α (°) | β | γ |
| --- | --- | --- | --- | --- | --- | --- |
| P1 | 10.020 | 10.081 | 10.432 | 88.1 | 75.3 | 81.0 |

Its highest X-ray peaks from 2θ = 3.1° to 70°, simulated for a wavelength of 1.5406 Å and lines 0.12° wide, each given by the reflection that adds the most at its top, and how far the learned potential's own cell would shift that
| h k l | d (Å) | 2θ (°) | Peak's height (highest = 100) | Shift in 2θ (°) |
| --- | --- | --- | --- | --- |
| 0 0 1 | 10.090 | 8.76 | 39 | −0.01 |
| 0 0 3 | 3.363 | 26.48 | 100 | −0.02 |
| 2 −2 1 | 3.229 | 27.60 | 76 | 0.02 |
| 1 3 1 | 3.210 | 27.77 | 97 | 0.04 |
| 3 1 2 | 3.059 | 29.17 | 62 | 0.14 |
| 3 1 −1 | 2.841 | 31.47 | 53 | 0.05 |

Mean square displacements in S1401 at 300 K, in the learned potential (Å²)
| O | K | Rb | Nb | Tl |
| --- | --- | --- | --- | --- |
| 0.0141 | 0.0406 | 0.0449 | 0.0087 | 0.0432 |

Limits and warnings
Texture, absorption, anomalous scattering and diffuse scattering are left out.
With the force constants interpolated between the supercell's own wave vectors, S1401 has imaginary modes down to 0.27i THz, which are left out of any sum that meets them. At q = (1/8, 0, 1/8) in the conventional cell's reciprocal axes, interpolation gives 0.27i THz, and a supercell that holds that wave vector gives 0.27 THz. So that mode is an artefact of the interpolation.
For Tl in S1401 63% of the rms force isn't harmonic at 300 K, so that element's motion is rough from there.
No separate long-range electric term is added to the phonons, so the splitting of longitudinal from transverse optical modes is missing at Γ and rough near it.
